# Photoelasticity for S4: NaZn2AsSe

Its self-consistent runs, the preliminary ones and those for corrections included. Energies and band edges depend on the cutoff and k-points, and different programs and functionals share no zero. A gap that is reported also takes in k-points off these meshes
| Program | Functional | Cutoff (eV) | Cell | Å³/atom | k-points | Energy (eV) | Band edges on its mesh (eV) | Pressure (GPa) | Largest force (eV/Å) |
| --- | --- | --- | --- | --- | --- | --- | --- | --- | --- |
| VASP | r2scan+rvv10 | 600 | Na2Zn4As2Se2 | 21.062 | 19 | −104.30526 |  | −0.015 | 0.0384 |
| Our DFT code | r2scan+rvv10 | 500 | Na2Zn4As2Se2 | 21.062 | 14 | −36961.69300 | 7.4304 8.3139 | −0.041 | 0.0404 |
| Our DFT code | r2scan+rvv10 | 500 | Na2Zn4As2Se2 | 21.101 | 16 | −36961.71075 | 7.4407 8.2926 | 0.001 | 0.0009 |
| Our DFT code | r2scan+rvv10 | 500 | Na2Zn4As2Se2 | 21.101 | 38 | −36961.72103 | 7.4388 8.2923 | 0.004 | 0.0020 |
| Our DFT code | r2scan+rvv10 | 500 | Na2Zn4As2Se2 | 21.101 | 27 | −36961.72115 | 7.4387 8.2923 | 0.004 | 0.0020 |
| Our DFT code | r2scan+rvv10 | 500 | Na2Zn4As2Se2 | 21.101 | 19 | −36961.72082 | 7.4389 8.2923 |  |  |
| Our DFT code | r2scan+rvv10 | 500 | Na2Zn4As2Se2 | 21.101 | 19 | −36961.72082 |  |  | 0.0019 |
| Our DFT code | r2scan | 500 | Na2Zn4As2Se2 | 21.101 | 43 | −36972.28653 | 7.4548 8.3447 |  |  |
| Our DFT code | r2scan | 500 | Na2Zn4As2Se2 | 21.101 | 164 | −36972.28675 | 7.4547 8.3447 |  |  |
| Our DFT code | r2scan+rvv10 | 500 | Na2Zn4As2Se2 | 21.101 | 58 | −36961.72083 |  | 0.003 | 0.0020 |
| Our DFT code | r2scan+rvv10 | 500 | Na2Zn4As2Se2 | 21.417 | 138 | −36961.70176 |  | −0.909 | 0.1110 |
| Our DFT code | r2scan+rvv10 | 500 | Na2Zn4As2Se2 | 20.784 | 138 | −36961.70018 |  | 1.028 | 0.1317 |
| Our DFT code | r2scan+rvv10 | 500 | Na2Zn4As2Se2 | 21.415 | 138 | −36961.70046 |  | −0.669 | 0.1911 |
| Our DFT code | r2scan+rvv10 | 500 | Na2Zn4As2Se2 | 20.782 | 138 | −36961.69761 |  | 0.790 | 0.2172 |
| Our DFT code | r2scan | 500 | Na2Zn4As2Se2 | 21.417 | 292 | −36972.28549 | 7.2829 8.0996 |  |  |
| Our DFT code | r2scan | 500 | Na2Zn4As2Se2 | 20.784 | 292 | −36972.25277 | 7.7505 8.5941 |  |  |
| Our DFT code | r2scan | 500 | Na2Zn4As2Se2 | 21.415 | 292 | −36972.28847 | 7.2920 8.1644 |  |  |
| Our DFT code | r2scan | 500 | Na2Zn4As2Se2 | 20.782 | 292 | −36972.25420 | 7.6277 8.5305 |  |  |
